# Thermal expansion and heat capacity: Mg5Sb4S2O9, polymorph F1

The nominal charges in Mg5Sb4S2O9 are Mg +2, Sb +3, S -2 and O -2.

Thermal expansion and heat capacity of polymorph F1, from harmonic phonons in the learned potential
Polymorph F1's values are those of ordering F1-1 (P1, 20 atoms) alone. It stands for 100% of the weight at 300 K, which is its own and that of any other orderings that weren't calculated and are assigned to it. It is periodic, so disorder among the sites isn't included.
| At 300 K | Value | Error bar | The bar covers |
| --- | --- | --- | --- |
| Volume expansion, first order (10⁻⁶/K) | 56.6 | ±12.1 | supercell, mesh and strain |
| Grüneisen parameter, αBV/Cv | 0.63 | ±0.12 | supercell, mesh and strain |
| Cp (J/(K mol of atoms)) | 19.88 | ±0.14 | supercell, mesh and strain; the expansion's bar |
| Vibrational entropy (J/(K mol of atoms)) | 21.63 | ±0.01 | supercell, mesh and strain |
| Static bulk modulus (GPa) | 21.6 | ±0.3 | supercell, mesh and strain |
| Cp (J/(g K)) | 0.487 | ±0.004 | supercell, mesh and strain; the expansion's bar |
| Debye temperature of the hot limit, from the mean square frequency (K) | 722 | not calculated | nothing |

Linear expansion of F1 at 300 K, to first order (10⁻⁶/K)
| Run | Along a | Along b | Along c | Least principal value | Middle | Greatest |
| --- | --- | --- | --- | --- | --- | --- |
| Main | 7.2 | 6.2 | 35.4 | −21.0 | 6.1 | 71.5 |
| Repeated with other settings | 10.2 | 7.5 | 26.3 | −5.5 | 6.9 | 43.1 |

Against temperature
| T (K) | Volume expansion, first order (10⁻⁶/K) | Volume expansion, quasi-harmonic over volume (10⁻⁶/K) | Cp, first order (J/(g K)) | Bulk modulus, quasi-harmonic over volume (GPa) |
| --- | --- | --- | --- | --- |
| 100 | 39.4 | none | 0.210 | none |
| 200 | 51.8 | none | 0.390 | none |
| 300 | 56.6 | none | 0.487 | none |
| 400 | 58.9 | none | 0.538 | none |

Sources of the error bar on the first-order volume expansion of F1, added in quadrature
| Source | Arithmetic | Change (10⁻⁶/K) |
| --- | --- | --- |
| supercell, mesh and strain | 44.51 − 56.58 | −12.07 |

Limits and warnings
No bar covers anharmonicity beyond the quasi-harmonic level or the functional's error.
For F1 the route over volume gave too little to compare with, so the expansion's bar lacks the two theories' difference, which may be its largest part.
With the force constants interpolated between the supercell's own wave vectors, F1 has imaginary modes down to 0.27i THz, which are left out of any sum that meets them. At q = (0, 1/8, 0) in the conventional cell's reciprocal axes, interpolation gives 0.27i THz, and a supercell that holds that wave vector gives 0.26 THz. So that mode is an artefact of the interpolation.
No separate long-range electric term is added to the phonons, so the splitting of longitudinal from transverse optical modes is missing at Γ and rough near it.
Values above room temperature assume that the phase survives.

Wall time and hardware
The relaxation and the phonons at rest, under strain and at each volume, with their tests, in the learned potential, for F1 (20 atoms in the cell): 120 s on one H100 and 20 CPU cores, both shared with up to five other calculations.
